# More states and competing phases in DFT: K4TaNbVSbO12

DFT here is VASP in r²SCAN+rVV10.

S2, as DFT relaxed it:
P1; a 5.646, b 8.881, c 15.598, α 90.0, β 90.0, γ 71.5
K 0.005 0.000 0.006
K 0.993 0.999 0.259
K 0.994 0.998 0.498
K 0.673 0.666 0.751
K 0.338 0.333 0.005
K 0.324 0.333 0.258
K 0.328 0.333 0.498
K 0.005 0.000 0.751
K 0.672 0.665 0.006
K 0.660 0.665 0.259
K 0.660 0.666 0.498
K 0.339 0.332 0.750
Ta 0.172 0.667 0.879
Ta 0.503 0.998 0.134
Ta 0.504 0.998 0.624
Nb 0.836 0.333 0.130
Nb 0.837 0.333 0.619
Nb 0.839 0.332 0.874
V 0.780 0.332 0.375
V 0.113 0.666 0.379
V 0.449 0.000 0.379
Sb 0.170 0.666 0.134
Sb 0.171 0.666 0.624
Sb 0.506 0.999 0.879
O 0.840 0.333 0.008
O 0.504 0.499 0.134
O 0.005 0.500 0.134
O 0.849 0.331 0.263
O 0.519 0.487 0.379
O 0.007 0.510 0.379
O 0.849 0.332 0.497
O 0.505 0.499 0.624
O 0.006 0.500 0.624
O 0.841 0.333 0.752
O 0.506 0.499 0.879
O 0.006 0.499 0.879
O 0.173 0.665 0.006
O 0.839 0.832 0.134
O 0.338 0.832 0.133
O 0.182 0.666 0.262
O 0.852 0.822 0.379
O 0.344 0.844 0.379
O 0.183 0.666 0.496
O 0.840 0.832 0.624
O 0.338 0.832 0.625
O 0.174 0.665 0.752
O 0.839 0.833 0.879
O 0.340 0.833 0.879
O 0.506 0.000 0.007
O 0.173 0.165 0.134
O 0.671 0.167 0.134
O 0.512 0.000 0.261
O 0.188 0.155 0.379
O 0.676 0.175 0.379
O 0.513 0.000 0.498
O 0.173 0.165 0.625
O 0.673 0.167 0.624
O 0.506 0.000 0.752
O 0.173 0.166 0.879
O 0.672 0.166 0.879
K has 12 O at 2.68–2.96 Å; Ta has 6 O at 1.97–2.01 Å; Nb has 6 O at 1.90–2.09 Å; V has 4 O at 1.67–1.94 Å; Sb has 6 O at 1.98–2.00 Å.

The relaxation of S2 on the coarser k-mesh, printed by the script:
step   energy/eV  volume/Å³  force/(eV/Å)  pressure/GPa  cycles
   1  -811.22531    737.815        0.4203         1.226      13
   2  -811.28252    741.847        0.1473         0.089      19
   3  -811.28547    742.061        0.0543        -0.079      22
   4   -811.2866    741.565        0.0221          0.04      21

VASP's OSZICAR for S2, on the final 5×3×2 k-mesh:
       N       E                     dE             d eps       ncg     rms          rms(c)
DAV:   1    -0.812132187035E+03   -0.81213E+03   -0.13167E+01 17940   0.248E+01    0.669E+01
DAV:   2    -0.812178453801E+03   -0.46267E-01   -0.27421E+00 19395   0.219E+01    0.458E+01
DAV:   3    -0.822422513616E+03   -0.10244E+02   -0.17451E+01 18690   0.635E+01    0.226E+01
DAV:   4    -0.812504914850E+03    0.99176E+01   -0.62218E+00 18840   0.213E+01    0.105E+01
DAV:   5    -0.811388467350E+03    0.11164E+01   -0.21366E+00 19260   0.106E+01    0.623E+00
DAV:   6    -0.811768298867E+03   -0.37983E+00   -0.16182E+00 19500   0.111E+01    0.695E+00
DAV:   7    -0.811340517448E+03    0.42778E+00   -0.74227E-01 17430   0.108E+01    0.249E+00
DAV:   8    -0.811316632867E+03    0.23885E-01   -0.13618E-01 19680   0.374E+00    0.115E+00
DAV:   9    -0.811323815729E+03   -0.71829E-02   -0.25434E-02 19530   0.183E+00    0.111E+00
DAV:  10    -0.811308641305E+03    0.15174E-01   -0.87797E-03 17730   0.121E+00    0.457E-01
DAV:  11    -0.811307561147E+03    0.10802E-02   -0.41748E-03 17895   0.362E-01    0.146E-01
DAV:  12    -0.811307534169E+03    0.26977E-04   -0.13727E-03 17070   0.325E-01    0.118E-01
DAV:  13    -0.811307433230E+03    0.10094E-03   -0.32325E-04 15720   0.127E-01    0.636E-02
DAV:  14    -0.811307418326E+03    0.14904E-04   -0.16850E-05  9375   0.403E-02
   1 F= -.81130742E+03 E0= -.81130742E+03  d E =-.581371E-22

S3, as DFT relaxed it:
Cm; a 16.937, b 5.615, c 15.597, α 90.0, β 90.0, γ 90.0
K 2a 0.502 0.500 0.997
K 2a 0.998 0.000 0.744
K 2a 0.999 0.000 0.504
K 2a 0.669 0.000 0.251
K 2a 0.836 0.500 0.997
K 2a 0.832 0.500 0.744
K 2a 0.832 0.500 0.505
K 2a 0.502 0.500 0.251
K 2a 0.669 0.000 0.997
K 2a 0.664 0.000 0.744
K 2a 0.665 0.000 0.505
K 2a 0.836 0.500 0.252
Ta 2a 0.669 0.500 0.124
Ta 2a 0.502 0.000 0.869
Ta 2a 0.502 0.000 0.379
Nb 2a 0.835 0.000 0.873
Nb 2a 0.835 0.000 0.384
Nb 2a 0.836 0.000 0.128
V 2a 0.816 0.000 0.628
V 2a 0.650 0.500 0.624
V 2a 0.983 0.500 0.624
Sb 2a 0.668 0.500 0.869
Sb 2a 0.669 0.500 0.379
Sb 2a 0.502 0.000 0.124
O 2a 0.836 0.000 0.994
O 4b 0.752 0.250 0.868
O 2a 0.840 0.000 0.739
O 4b 0.755 0.234 0.624
O 2a 0.839 0.000 0.506
O 4b 0.752 0.250 0.378
O 2a 0.836 0.000 0.251
O 4b 0.753 0.250 0.123
O 2a 0.670 0.500 0.996
O 4b 0.586 0.749 0.869
O 2a 0.672 0.500 0.741
O 4b 0.588 0.734 0.624
O 2a 0.672 0.500 0.507
O 4b 0.586 0.749 0.378
O 2a 0.670 0.500 0.251
O 4b 0.586 0.751 0.124
O 2a 0.502 0.000 0.996
O 4b 0.919 0.749 0.868
O 2a 0.505 0.000 0.742
O 4b 0.922 0.733 0.623
O 2a 0.505 0.000 0.505
O 4b 0.919 0.749 0.378
O 2a 0.502 0.000 0.251
O 4b 0.919 0.750 0.123
K has 12 O at 2.68–2.97 Å; Ta has 6 O at 1.97–2.00 Å; Nb has 6 O at 1.90–2.09 Å; V has 4 O at 1.67–1.94 Å; Sb has 6 O at 1.98–2.00 Å.

The relaxation of S3 on the coarser k-mesh, printed by the script:
step   energy/eV  volume/Å³  force/(eV/Å)  pressure/GPa  cycles
   1  -811.22034    737.659        0.4313         1.217      15
   2   -811.2765    741.709        0.1365         0.081      18
   3  -811.27928    741.921        0.0596        -0.035      22
   4  -811.28061    741.631        0.0176        -0.001      18

VASP's OSZICAR for S3, on the final 5×3×2 k-mesh:
       N       E                     dE             d eps       ncg     rms          rms(c)
DAV:   1    -0.812603590398E+03   -0.81260E+03   -0.13650E+01 18705   0.278E+01    0.672E+01
DAV:   2    -0.812826203258E+03   -0.22261E+00   -0.40085E+00 19200   0.270E+01    0.467E+01
DAV:   3    -0.823713574632E+03   -0.10887E+02   -0.20692E+01 18210   0.684E+01    0.274E+01
DAV:   4    -0.812568125445E+03    0.11145E+02   -0.62098E+00 19290   0.238E+01    0.114E+01
DAV:   5    -0.811411668993E+03    0.11565E+01   -0.18523E+00 19170   0.953E+00    0.688E+00
DAV:   6    -0.811431009547E+03   -0.19341E-01   -0.11910E+00 19920   0.891E+00    0.472E+00
DAV:   7    -0.811330670701E+03    0.10034E+00   -0.23175E-01 18315   0.503E+00    0.189E+00
DAV:   8    -0.811314517538E+03    0.16153E-01   -0.57350E-02 19440   0.304E+00    0.110E+00
DAV:   9    -0.811308106678E+03    0.64109E-02   -0.15632E-02 17325   0.154E+00    0.742E-01
DAV:  10    -0.811303635911E+03    0.44708E-02   -0.40417E-03 18150   0.641E-01    0.307E-01
DAV:  11    -0.811303187389E+03    0.44852E-03   -0.19882E-03 19080   0.262E-01    0.801E-02
DAV:  12    -0.811303236600E+03   -0.49211E-04   -0.30900E-04 16260   0.130E-01    0.588E-02
DAV:  13    -0.811303213451E+03    0.23150E-04   -0.37604E-05 11310   0.700E-02    0.241E-02
DAV:  14    -0.811303212785E+03    0.66598E-06   -0.14002E-05  9105   0.327E-02
   1 F= -.81130321E+03 E0= -.81130321E+03  d E =-.952104E-27

S18, as DFT relaxed it:
P1; a 5.650, b 8.886, c 15.583, α 90.0, β 90.0, γ 71.5
K 0.516 0.993 0.006
K 0.837 0.327 0.259
K 0.837 0.327 0.498
K 0.849 0.328 0.751
K 0.181 0.661 0.005
K 0.503 0.994 0.259
K 0.503 0.994 0.498
K 0.516 0.993 0.751
K 0.849 0.327 0.006
K 0.168 0.661 0.259
K 0.171 0.660 0.498
K 0.182 0.660 0.751
Ta 0.680 0.660 0.131
Ta 0.350 0.326 0.879
Ta 0.013 0.995 0.624
Nb 0.013 0.994 0.134
Nb 0.680 0.660 0.620
Nb 0.682 0.661 0.876
V 0.959 0.993 0.379
V 0.623 0.661 0.376
V 0.289 0.327 0.379
Sb 0.348 0.327 0.624
Sb 0.347 0.328 0.134
Sb 0.016 0.994 0.879
O 0.684 0.660 0.007
O 0.350 0.826 0.134
O 0.848 0.828 0.134
O 0.023 0.993 0.261
O 0.691 0.662 0.497
O 0.854 0.837 0.379
O 0.024 0.993 0.497
O 0.016 0.493 0.624
O 0.515 0.494 0.624
O 0.684 0.660 0.752
O 0.017 0.493 0.879
O 0.516 0.494 0.879
O 0.349 0.328 0.006
O 0.016 0.493 0.134
O 0.514 0.494 0.134
O 0.692 0.661 0.262
O 0.028 0.483 0.379
O 0.518 0.506 0.379
O 0.363 0.818 0.379
O 0.682 0.161 0.624
O 0.183 0.161 0.624
O 0.350 0.328 0.752
O 0.684 0.160 0.879
O 0.182 0.160 0.879
O 0.017 0.993 0.006
O 0.681 0.161 0.133
O 0.182 0.161 0.134
O 0.359 0.327 0.262
O 0.698 0.148 0.379
O 0.184 0.171 0.379
O 0.360 0.327 0.496
O 0.350 0.826 0.624
O 0.849 0.828 0.624
O 0.017 0.993 0.751
O 0.349 0.827 0.879
O 0.850 0.827 0.879
K has 12 O at 2.69–2.96 Å; Ta has 6 O at 1.93–2.04 Å; Nb has 6 O at 1.93–2.05 Å; V has 4 O at 1.67–1.92 Å; Sb has 6 O at 1.98–2.00 Å.

The relaxation of S18 on the coarser k-mesh, printed by the script:
step   energy/eV  volume/Å³  force/(eV/Å)  pressure/GPa  cycles
   1  -811.22007    737.303        0.4156          1.23      18
   2  -811.27758    741.372        0.1472         0.079      17
   3  -811.28082    741.593        0.0682         0.032      17
   4  -811.28247    741.776        0.0281        -0.095      19

VASP's OSZICAR for S18, on the final 5×3×2 k-mesh:
       N       E                     dE             d eps       ncg     rms          rms(c)
DAV:   1    -0.815588859769E+03   -0.81559E+03   -0.16835E+01 18930   0.413E+01    0.671E+01
DAV:   2    -0.815333448587E+03    0.25541E+00   -0.10520E+01 19035   0.413E+01    0.477E+01
DAV:   3    -0.821545429403E+03   -0.62120E+01   -0.24128E+01 17910   0.782E+01    0.331E+01
DAV:   4    -0.812897571050E+03    0.86479E+01   -0.49740E+00 19170   0.210E+01    0.114E+01
DAV:   5    -0.811674281801E+03    0.12233E+01   -0.87197E-01 19620   0.790E+00    0.786E+00
DAV:   6    -0.812184523160E+03   -0.51024E+00   -0.17906E-01 18630   0.430E+00    0.107E+01
DAV:   7    -0.811287753314E+03    0.89677E+00   -0.57800E-01 18285   0.914E+00    0.325E+00
DAV:   8    -0.811308700158E+03   -0.20947E-01   -0.39995E-01 19830   0.293E+00    0.201E+00
DAV:   9    -0.811310276332E+03   -0.15762E-02   -0.26952E-02 16710   0.882E-01    0.204E+00
DAV:  10    -0.811307784064E+03    0.24923E-02   -0.52227E-03 18615   0.450E-01    0.202E+00
DAV:  11    -0.811306960000E+03    0.82406E-03   -0.11952E-03 18165   0.199E-01    0.182E+00
DAV:  12    -0.811313635410E+03   -0.66754E-02   -0.47690E-02 18960   0.164E+00    0.177E+00
DAV:  13    -0.811308106935E+03    0.55285E-02   -0.12390E-02 19065   0.580E-01    0.123E+00
DAV:  14    -0.811303124062E+03    0.49829E-02   -0.11935E-02 19095   0.713E-01    0.595E-01
DAV:  15    -0.811303865108E+03   -0.74105E-03   -0.36680E-03 17145   0.430E-01    0.311E-01
DAV:  16    -0.811303674501E+03    0.19061E-03   -0.49593E-04 16020   0.175E-01    0.256E-01
DAV:  17    -0.811303542249E+03    0.13225E-03   -0.18737E-04 15045   0.968E-02    0.133E-01
DAV:  18    -0.811303546542E+03   -0.42931E-05   -0.13749E-04 14490   0.569E-02
   1 F= -.81130355E+03 E0= -.81130355E+03  d E =-.153597E-20

K5Ta2NbVSbO15, as DFT relaxed it:
Pm; a 5.655, b 5.628, c 19.530, α 90.0, β 90.0, γ 90.0
K 1b 0.987 0.500 0.005
K 1b 0.986 0.500 0.196
K 1b 0.000 0.500 0.397
K 1b 0.004 0.500 0.600
K 1b 0.000 0.500 0.804
K 1a 0.488 0.000 0.005
K 1a 0.488 0.000 0.196
K 1a 0.501 0.000 0.397
K 1a 0.504 0.000 0.600
K 1a 0.501 0.000 0.803
Ta 1b 0.503 0.500 0.499
Ta 1a 0.990 0.000 0.295
Ta 1a 0.004 0.000 0.702
Ta 1a 0.990 0.000 0.905
Nb 1b 0.490 0.500 0.296
Nb 1b 0.489 0.500 0.906
V 1b 0.443 0.500 0.101
V 1a 0.944 0.000 0.100
Sb 1b 0.504 0.500 0.702
Sb 1a 0.004 0.000 0.499
O 1b 0.511 0.500 0.006
O 1b 0.511 0.500 0.193
O 1b 0.504 0.500 0.397
O 1b 0.504 0.500 0.601
O 1b 0.505 0.500 0.803
O 2c 0.261 0.733 0.100
O 2c 0.257 0.750 0.296
O 2c 0.254 0.749 0.499
O 2c 0.253 0.750 0.702
O 2c 0.256 0.750 0.905
O 1a 0.012 0.000 0.007
O 1a 0.011 0.000 0.194
O 1a 0.006 0.000 0.397
O 1a 0.004 0.000 0.600
O 1a 0.006 0.000 0.803
O 2c 0.761 0.233 0.100
O 2c 0.756 0.250 0.296
O 2c 0.753 0.250 0.499
O 2c 0.754 0.249 0.702
O 2c 0.757 0.249 0.905
K has 12 O at 2.69–2.97 Å; Ta has 6 O at 1.93–2.06 Å; Nb has 6 O at 1.93–2.07 Å; V has 4 O at 1.67–1.89 Å; Sb has 6 O at 1.98–2.00 Å.

The relaxation of K5Ta2NbVSbO15 on the coarser k-mesh, printed by the script:
step   energy/eV  volume/Å³  force/(eV/Å)  pressure/GPa  cycles
   1  -723.03761    618.704        0.3496         1.151      14
   2  -723.08256    621.362        0.0984          0.08      19
   3  -723.08481    621.341        0.0433         0.079      16
   4  -723.08519     621.58        0.0082        -0.111      18

VASP's OSZICAR for K5Ta2NbVSbO15, on the final 4×4×2 k-mesh:
       N       E                     dE             d eps       ncg     rms          rms(c)
DAV:   1    -0.723366816156E+03   -0.72337E+03   -0.11471E+01 16200   0.197E+01    0.733E+01
DAV:   2    -0.723205979241E+03    0.16084E+00   -0.13220E+00 17694   0.125E+01    0.500E+01
DAV:   3    -0.726463963300E+03   -0.32580E+01   -0.42181E+00 17127   0.308E+01    0.145E+01
DAV:   4    -0.723086171859E+03    0.33778E+01   -0.25925E+00 17505   0.219E+01    0.542E+00
DAV:   5    -0.723111392427E+03   -0.25221E-01   -0.55599E-01 17928   0.435E+00    0.432E+00
DAV:   6    -0.723139082860E+03   -0.27690E-01   -0.10916E-01 18036   0.357E+00    0.169E+00
DAV:   7    -0.723110710751E+03    0.28372E-01   -0.52738E-02 17586   0.355E+00    0.874E-01
DAV:   8    -0.723102236746E+03    0.84740E-02   -0.86972E-03 17568   0.122E+00    0.376E-01
DAV:   9    -0.723102443542E+03   -0.20680E-03   -0.20048E-03 16299   0.205E-01    0.256E-01
DAV:  10    -0.723102464792E+03   -0.21250E-04   -0.22619E-04 13689   0.125E-01    0.107E-01
DAV:  11    -0.723102467007E+03   -0.22157E-05   -0.11634E-04 12717   0.618E-02
   1 F= -.72310247E+03 E0= -.72310247E+03  d E =-.239234E-21

K5TaNb2VSbO15, as DFT relaxed it:
Pm; a 5.663, b 5.635, c 19.524, α 90.0, β 90.0, γ 90.0
K 1b 0.996 0.500 0.999
K 1b 0.000 0.500 0.202
K 1b 0.014 0.500 0.404
K 1b 0.012 0.500 0.595
K 1b 0.999 0.500 0.796
K 1a 0.496 0.000 0.999
K 1a 0.501 0.000 0.202
K 1a 0.514 0.000 0.404
K 1a 0.513 0.000 0.595
K 1a 0.499 0.000 0.796
Ta 1b 0.510 0.500 0.695
Ta 1a 0.996 0.000 0.101
Nb 1b 0.517 0.500 0.305
Nb 1b 0.496 0.500 0.898
Nb 1a 0.017 0.000 0.304
Nb 1a 0.011 0.000 0.694
V 1b 0.556 0.500 0.500
V 1a 0.056 0.000 0.499
Sb 1b 0.496 0.500 0.101
Sb 1a 0.996 0.000 0.898
O 1b 0.495 0.500 0.000
O 1b 0.493 0.500 0.203
O 1b 0.488 0.500 0.405
O 1b 0.487 0.500 0.593
O 1b 0.493 0.500 0.796
O 2c 0.746 0.250 0.101
O 2c 0.741 0.250 0.304
O 2c 0.738 0.267 0.500
O 2c 0.742 0.251 0.695
O 2c 0.745 0.251 0.898
O 1a 0.995 0.000 0.999
O 1a 0.994 0.000 0.202
O 1a 0.987 0.000 0.406
O 1a 0.988 0.000 0.593
O 1a 0.994 0.000 0.796
O 2c 0.245 0.751 0.101
O 2c 0.241 0.751 0.304
O 2c 0.239 0.767 0.499
O 2c 0.243 0.750 0.695
O 2c 0.246 0.750 0.898
K has 12 O at 2.68–2.99 Å; Ta has 6 O at 1.92–2.07 Å; Nb has 6 O at 1.89–2.11 Å; V has 4 O at 1.67–1.89 Å; Sb has 6 O at 1.98–2.00 Å.

The relaxation of K5TaNb2VSbO15 on the coarser k-mesh, printed by the script:
step   energy/eV  volume/Å³  force/(eV/Å)  pressure/GPa  cycles
   1  -672.00631    619.697        0.3594         1.314      16
   2  -672.05399    622.935        0.0868         0.062      16
   3  -672.05588    622.865        0.0408         0.046      16
   4   -672.0561    622.957        0.0077         0.118      16

VASP's OSZICAR for K5TaNb2VSbO15, on the final 4×4×2 k-mesh:
DAV:  99    -0.673853586993E+03   -0.46930E-01   -0.82802E-02 18216   0.162E+00    0.260E+01
DAV: 100    -0.673779549539E+03    0.74037E-01   -0.14582E-02 16830   0.124E+00    0.258E+01
DAV: 101    -0.673412807416E+03    0.36674E+00   -0.24781E-01 17208   0.448E+00    0.221E+01
DAV: 102    -0.673305022172E+03    0.10779E+00   -0.65006E-01 17622   0.522E+00    0.172E+01
DAV: 103    -0.673340210820E+03   -0.35189E-01   -0.27977E-01 17001   0.255E+00    0.163E+01
DAV: 104    -0.672818389120E+03    0.52182E+00   -0.13891E-01 17574   0.439E+00    0.163E+01
DAV: 105    -0.672876204740E+03   -0.57816E-01   -0.77150E-02 18009   0.203E+00    0.167E+01
DAV: 106    -0.673344293693E+03   -0.46809E+00   -0.30096E-01 17610   0.464E+00    0.161E+01
DAV: 107    -0.673133402031E+03    0.21089E+00   -0.32932E-01 17364   0.683E+00    0.169E+01
DAV: 108    -0.673160705519E+03   -0.27303E-01   -0.16748E-01 16911   0.159E+00    0.172E+01
DAV: 109    -0.673181028011E+03   -0.20322E-01   -0.26389E-02 17994   0.103E+00    0.175E+01
DAV: 110    -0.673204867303E+03   -0.23839E-01   -0.10551E-02 18246   0.535E-01    0.178E+01
DAV: 111    -0.673264455925E+03   -0.59589E-01   -0.11200E-02 17742   0.851E-01    0.180E+01
DAV: 112    -0.672531898029E+03    0.73256E+00   -0.12522E+00 17292   0.955E+00    0.166E+01
DAV: 113    -0.672595768267E+03   -0.63870E-01   -0.40514E-01 17922   0.240E+00    0.166E+01
DAV: 114    -0.672590671474E+03    0.50968E-02   -0.27209E-02 18297   0.126E+00    0.167E+01
DAV: 115    -0.672614228256E+03   -0.23557E-01   -0.37594E-02 17292   0.289E+00    0.152E+01
DAV: 116    -0.672587663650E+03    0.26565E-01   -0.43045E-02 16776   0.291E+00    0.170E+01
DAV: 117    -0.672690415926E+03   -0.10275E+00   -0.44389E-01 17127   0.463E+00    0.173E+01
DAV: 118    -0.672651349062E+03    0.39067E-01   -0.17516E-01 18360   0.235E+00    0.177E+01
DAV: 119    -0.672828475318E+03   -0.17713E+00   -0.49921E-01 17262   0.845E+00    0.180E+01
DAV: 120    -0.673065765646E+03   -0.23729E+00   -0.57204E-01 18135   0.402E+00    0.204E+01
DAV: 121    -0.672999674434E+03    0.66091E-01   -0.14773E-01 15660   0.260E+00    0.194E+01
DAV: 122    -0.672671960713E+03    0.32771E+00   -0.37714E-01 17595   0.495E+00    0.166E+01
DAV: 123    -0.672536808785E+03    0.13515E+00   -0.28079E-01 17964   0.428E+00    0.143E+01
DAV: 124    -0.672512728734E+03    0.24080E-01   -0.13161E-01 17361   0.291E+00    0.148E+01
DAV: 125    -0.672505827946E+03    0.69008E-02   -0.11900E-01 18027   0.282E+00    0.154E+01
DAV: 126    -0.672309199502E+03    0.19663E+00   -0.14332E-01 17478   0.415E+00    0.126E+01
DAV: 127    -0.672359045280E+03   -0.49846E-01   -0.99342E-02 17856   0.227E+00    0.121E+01
DAV: 128    -0.672367330688E+03   -0.82854E-02   -0.46492E-02 17559   0.124E+00    0.127E+01
DAV: 129    -0.672335929705E+03    0.31401E-01   -0.26022E-02 17757   0.130E+00    0.128E+01
DAV: 130    -0.672210752574E+03    0.12518E+00   -0.18028E-01 17442   0.345E+00    0.974E+00
DAV: 131    -0.672189399245E+03    0.21353E-01   -0.63868E-02 18081   0.198E+00    0.940E+00
DAV: 132    -0.672224631735E+03   -0.35232E-01   -0.24920E-02 18027   0.157E+00    0.845E+00
DAV: 133    -0.672219907609E+03    0.47241E-02   -0.22580E-02 17181   0.860E-01    0.777E+00
DAV: 134    -0.672200808050E+03    0.19100E-01   -0.16134E-02 17901   0.120E+00    0.776E+00
DAV: 135    -0.672155598514E+03    0.45210E-01   -0.43929E-02 17586   0.195E+00    0.575E+00
DAV: 136    -0.672156997279E+03   -0.13988E-02   -0.17336E-02 17568   0.903E-01    0.591E+00
DAV: 137    -0.672132867164E+03    0.24130E-01   -0.56643E-02 16875   0.182E+00    0.417E+00
DAV: 138    -0.672087596457E+03    0.45271E-01   -0.74795E-02 17667   0.213E+00    0.255E+00
DAV: 139    -0.672086503700E+03    0.10928E-02   -0.35147E-02 17667   0.104E+00    0.194E+00
DAV: 140    -0.672088082350E+03   -0.15787E-02   -0.50036E-03 17586   0.532E-01    0.191E+00
DAV: 141    -0.672083631502E+03    0.44508E-02   -0.29850E-03 17496   0.474E-01    0.176E+00
DAV: 142    -0.672078344275E+03    0.52872E-02   -0.61714E-03 17865   0.802E-01    0.164E+00
DAV: 143    -0.672079469182E+03   -0.11249E-02   -0.44511E-03 18072   0.481E-01    0.163E+00
DAV: 144    -0.672076183062E+03    0.32861E-02   -0.21926E-03 17631   0.413E-01    0.122E+00
DAV: 145    -0.672073720175E+03    0.24629E-02   -0.42986E-03 17163   0.399E-01    0.712E-01
DAV: 146    -0.672073122184E+03    0.59799E-03   -0.21649E-03 16794   0.408E-01    0.681E-01
DAV: 147    -0.672072223564E+03    0.89862E-03   -0.34485E-03 17748   0.479E-01    0.413E-01
DAV: 148    -0.672072101329E+03    0.12224E-03   -0.15995E-03 17307   0.288E-01    0.311E-01
DAV: 149    -0.672072013103E+03    0.88227E-04   -0.41052E-04 15300   0.160E-01    0.278E-01
DAV: 150    -0.672071885181E+03    0.12792E-03   -0.14022E-04 12969   0.898E-02    0.258E-01
DAV: 151    -0.672071862319E+03    0.22862E-04   -0.93538E-05 12690   0.890E-02    0.244E-01
DAV: 152    -0.672071730392E+03    0.13193E-03   -0.61717E-04 14679   0.191E-01    0.192E-01
DAV: 153    -0.672071725070E+03    0.53224E-05   -0.21290E-04 14247   0.145E-01    0.184E-01
DAV: 154    -0.672071621133E+03    0.10394E-03   -0.48071E-04 15336   0.188E-01    0.163E-01
DAV: 155    -0.672071574644E+03    0.46489E-04   -0.25992E-04 15147   0.145E-01    0.691E-02
DAV: 156    -0.672071582472E+03   -0.78275E-05   -0.15846E-04 13077   0.943E-02    0.679E-02
DAV: 157    -0.672071581370E+03    0.11018E-05   -0.64894E-05  9306   0.689E-02
   1 F= -.67207158E+03 E0= -.67207158E+03  d E =-.105561E-20

K5TaNbVSb2O15, as DFT relaxed it:
Cm; a 39.475, b 5.608, c 5.633, α 90.0, β 98.2, γ 90.0
K 2a 0.498 0.000 0.503
K 2a 0.100 0.500 0.604
K 2a 0.201 0.500 0.693
K 2a 0.296 0.500 0.788
K 2a 0.397 0.500 0.901
K 2a 0.498 0.500 0.003
K 2a 0.100 0.000 0.104
K 2a 0.201 0.000 0.193
K 2a 0.296 0.000 0.289
K 2a 0.397 0.000 0.401
Ta 2a 0.151 0.000 0.654
Ta 2a 0.448 0.000 0.952
Nb 2a 0.049 0.500 0.054
Nb 2a 0.346 0.500 0.349
V 2a 0.248 0.500 0.195
V 2a 0.249 0.000 0.695
Sb 2a 0.151 0.500 0.154
Sb 2a 0.448 0.500 0.452
Sb 2a 0.049 0.000 0.554
Sb 2a 0.346 0.000 0.849
O 2a 0.498 0.000 0.003
O 2a 0.100 0.500 0.105
O 2a 0.202 0.500 0.218
O 2a 0.295 0.500 0.306
O 2a 0.397 0.500 0.402
O 4b 0.049 0.750 0.804
O 4b 0.151 0.750 0.904
O 4b 0.248 0.734 0.011
O 4b 0.346 0.749 0.100
O 4b 0.448 0.750 0.202
O 2a 0.498 0.500 0.503
O 2a 0.100 0.000 0.605
O 2a 0.202 0.000 0.712
O 2a 0.295 0.000 0.812
O 2a 0.397 0.000 0.901
O 4b 0.049 0.250 0.304
O 4b 0.151 0.249 0.405
O 4b 0.249 0.234 0.511
O 4b 0.346 0.249 0.600
O 4b 0.448 0.250 0.703
K has 12 O at 2.68–2.95 Å; Ta has 6 O at 1.98–1.99 Å; Nb has 6 O at 1.98–2.00 Å; V has 4 O at 1.67–1.87 Å; Sb has 6 O at 1.98–1.99 Å.

The relaxation of K5TaNbVSb2O15 on the coarser k-mesh, printed by the script:
step   energy/eV  volume/Å³  force/(eV/Å)  pressure/GPa  cycles
   1  -660.52433    611.582        0.3514         1.757      21
   2  -660.57641    617.064        0.0585         0.036      18
   3  -660.57668    617.162        0.0132           0.1      19

VASP's OSZICAR for K5TaNbVSb2O15, on the final 4×4×2 k-mesh:
       N       E                     dE             d eps       ncg     rms          rms(c)
DAV:   1    -0.672380709619E+03   -0.67238E+03   -0.30665E+01 17140   0.476E+01    0.824E+01
DAV:   2    -0.678795492962E+03   -0.64148E+01   -0.66388E+01 16640   0.129E+02    0.495E+01
DAV:   3    -0.662222692976E+03    0.16573E+02   -0.27980E+01 16000   0.511E+01    0.285E+01
DAV:   4    -0.660544203059E+03    0.16785E+01   -0.40771E+00 15950   0.296E+01    0.530E+00
DAV:   5    -0.660699693554E+03   -0.15549E+00   -0.21222E+00 17640   0.116E+01    0.382E+00
DAV:   6    -0.660602998727E+03    0.96695E-01   -0.28787E-01 17020   0.653E+00    0.224E+00
DAV:   7    -0.660588691724E+03    0.14307E-01   -0.14861E-01 17660   0.299E+00    0.103E+00
DAV:   8    -0.660593425441E+03   -0.47337E-02   -0.32004E-02 17580   0.167E+00    0.706E-01
DAV:   9    -0.660590592861E+03    0.28326E-02   -0.12547E-02 17400   0.139E+00    0.417E-01
DAV:  10    -0.660593225341E+03   -0.26325E-02   -0.56847E-03 15880   0.105E+00    0.446E-01
DAV:  11    -0.660590289830E+03    0.29355E-02   -0.29620E-03 15800   0.766E-01    0.577E-02
DAV:  12    -0.660590458303E+03   -0.16847E-03   -0.12949E-03 14530   0.190E-01    0.527E-02
DAV:  13    -0.660590448123E+03    0.10181E-04   -0.23818E-04 12160   0.126E-01    0.188E-02
DAV:  14    -0.660590450768E+03   -0.26456E-05   -0.55015E-05  9350   0.661E-02
   1 F= -.66059045E+03 E0= -.66059045E+03  d E =-.943147E-58

K5TaNbV2SbO15, as DFT relaxed it:
Cm; a 38.773, b 5.629, c 5.680, α 90.0, β 98.4, γ 90.0
K 2a 0.055 0.500 0.042
K 2a 0.151 0.500 0.130
K 2a 0.246 0.500 0.238
K 2a 0.349 0.500 0.353
K 2a 0.452 0.500 0.454
K 2a 0.055 0.000 0.544
K 2a 0.151 0.000 0.630
K 2a 0.247 0.000 0.738
K 2a 0.349 0.000 0.854
K 2a 0.452 0.000 0.953
Ta 2a 0.004 0.000 0.994
Ta 2a 0.400 0.000 0.405
Nb 2a 0.004 0.500 0.493
Nb 2a 0.297 0.500 0.800
V 2a 0.103 0.500 0.547
V 2a 0.198 0.500 0.643
V 2a 0.103 0.000 0.049
V 2a 0.198 0.000 0.143
Sb 2a 0.401 0.500 0.905
Sb 2a 0.297 0.000 0.301
O 2a 0.056 0.500 0.569
O 2a 0.151 0.500 0.670
O 2a 0.246 0.500 0.758
O 2a 0.349 0.500 0.855
O 2a 0.452 0.500 0.960
O 4b 0.004 0.751 0.762
O 4b 0.103 0.267 0.364
O 4b 0.198 0.268 0.461
O 4b 0.297 0.751 0.051
O 4b 0.401 0.751 0.156
O 2a 0.055 0.000 0.069
O 2a 0.151 0.000 0.168
O 2a 0.245 0.000 0.263
O 2a 0.349 0.000 0.354
O 2a 0.452 0.000 0.458
O 4b 0.004 0.251 0.262
O 4b 0.103 0.768 0.866
O 4b 0.198 0.768 0.960
O 4b 0.297 0.251 0.552
O 4b 0.401 0.250 0.655
K has 12 O at 2.61–3.07 Å; Ta has 6 O at 1.93–2.07 Å; Nb has 6 O at 1.92–2.08 Å; V has 4 O at 1.67–1.89 Å; Sb has 6 O at 1.97–2.01 Å.

The relaxation of K5TaNbV2SbO15 on the coarser k-mesh, printed by the script:
step   energy/eV  volume/Å³  force/(eV/Å)  pressure/GPa  cycles
   1  -648.44581    611.207        0.4175           0.8      14
   2  -648.48997    613.164        0.1154         0.013      17
   3  -648.49353     612.88        0.0627          0.08      15
   4  -648.49488    613.126        0.0237         0.031      16

VASP's OSZICAR for K5TaNbV2SbO15, on the final 4×4×2 k-mesh:
       N       E                     dE             d eps       ncg     rms          rms(c)
DAV:   1    -0.651158221826E+03   -0.65116E+03   -0.13308E+01 16380   0.387E+01    0.473E+01
DAV:   2    -0.651407366521E+03   -0.24914E+00   -0.70204E+00 16640   0.414E+01    0.347E+01
DAV:   3    -0.653562461508E+03   -0.21551E+01   -0.10283E+01 15920   0.623E+01    0.250E+01
DAV:   4    -0.648926637490E+03    0.46358E+01   -0.18977E+00 16650   0.206E+01    0.790E+00
DAV:   5    -0.648896267987E+03    0.30370E-01   -0.29100E-01 16990   0.332E+00    0.853E+00
DAV:   6    -0.648651237470E+03    0.24503E+00   -0.92721E-02 17190   0.352E+00    0.834E+00
DAV:   7    -0.648573507464E+03    0.77730E-01   -0.73087E-02 16840   0.282E+00    0.930E+00
DAV:   8    -0.648573828354E+03   -0.32089E-03   -0.13646E-01 16470   0.389E+00    0.156E+01
DAV:   9    -0.648629231383E+03   -0.55403E-01   -0.62908E-02 16860   0.151E+00    0.204E+01
DAV:  10    -0.648574820311E+03    0.54411E-01   -0.34385E-02 16290   0.163E+00    0.137E+01
DAV:  11    -0.648501175015E+03    0.73645E-01   -0.32498E-01 16250   0.389E+00    0.629E-01
DAV:  12    -0.648523372796E+03   -0.22198E-01   -0.18005E-01 17450   0.240E+00    0.717E+00
DAV:  13    -0.648508090354E+03    0.15282E-01   -0.56246E-02 15340   0.220E+00    0.190E+00
DAV:  14    -0.648506753440E+03    0.13369E-02   -0.28849E-02 17270   0.736E-01    0.428E-01
DAV:  15    -0.648508104599E+03   -0.13512E-02   -0.71064E-03 15400   0.784E-01    0.269E+00
DAV:  16    -0.648506458596E+03    0.16460E-02   -0.29208E-03 16330   0.585E-01    0.717E-01
DAV:  17    -0.648506676309E+03   -0.21771E-03   -0.36426E-03 16310   0.281E-01    0.365E-01
DAV:  18    -0.648506725473E+03   -0.49164E-04   -0.44060E-04 14160   0.147E-01    0.514E-01
DAV:  19    -0.648506632278E+03    0.93195E-04   -0.33584E-05  8140   0.714E-02    0.451E-01
DAV:  20    -0.648506547719E+03    0.84559E-04   -0.21483E-04 12640   0.797E-02    0.310E-01
DAV:  21    -0.648506534038E+03    0.13681E-04   -0.26361E-05  7130   0.474E-02
   1 F= -.64850653E+03 E0= -.64850653E+03  d E =-.136781E-36
